# A shear to the peak of the stress for S2: SbWS4F

Its self-consistent runs, the preliminary ones and those for corrections included. Energies and band edges depend on the cutoff and k-points, and different programs and functionals share no zero. A gap that is reported also takes in k-points off these meshes
| Program | Functional | Cutoff (eV) | Cell | Å³/atom | k-points | Energy (eV) | Band edges on its mesh (eV) | Pressure (GPa) | Largest force (eV/Å) |
| --- | --- | --- | --- | --- | --- | --- | --- | --- | --- |
| Our DFT code | r2scan+rvv10 | 500 | W6Sb6S24F6 | 21.677 | 7 | −127952.15935 | 6.5908 8.3623 | 0.000 | 0.0025 |
| Our DFT code | r2scan+rvv10 | 500 | W6Sb6S24F6 | 21.677 | 26 | −127952.15863 | 6.6005 8.3624 | −0.000 | 0.0085 |
| Our DFT code | r2scan+rvv10 | 500 | W6Sb6S24F6 | 21.677 | 11 | −127952.14655 | 6.5906 8.3632 | 0.035 | 0.0018 |
| Our DFT code | r2scan+rvv10 | 500 | W6Sb6S24F6 | 21.894 | 11 | −127952.11725 | 6.4643 8.1546 | −0.456 | 0.0018 |
| Our DFT code | r2scan+rvv10 | 500 | W6Sb6S24F6 | 21.894 | 11 | −127952.11608 | 6.4664 8.1605 | −0.457 | 0.0010 |
| Our DFT code | r2scan+rvv10 | 500 | W6Sb6S24F6 | 21.894 | 11 | −127952.14000 | 6.4550 8.2426 | −0.090 | 0.0017 |
| Our DFT code | r2scan+rvv10 | 500 | W6Sb6S24F6 | 21.677 | 11 | −127952.13679 | 6.5870 8.3659 | 0.013 | 0.0018 |
| Our DFT code | r2scan+rvv10 | 500 | W6Sb6S24F6 | 21.677 | 11 | −127952.14505 | 6.5920 8.3630 | 0.040 | 0.0021 |
| Our DFT code | r2scan+rvv10 | 500 | W6Sb6S24F6 | 21.697 | 11 | −127952.14668 | 6.5779 8.3471 | −0.001 | 0.0014 |
| Our DFT code | r2scan+rvv10 | 500 | W6Sb6S24F6 | 21.755 | 11 | −127952.12034 | 6.5513 8.2956 | −0.083 | 0.0024 |
| Our DFT code | r2scan+rvv10 | 500 | W6Sb6S24F6 | 21.743 | 11 | −127952.12162 | 6.5562 8.3183 | −0.001 | 0.0019 |
| Our DFT code | r2scan+rvv10 | 500 | W6Sb6S24F6 | 21.739 | 11 | −127952.12164 | 6.5586 8.3202 | −0.000 | 0.0011 |
| Our DFT code | r2scan+rvv10 | 500 | W6Sb6S24F6 | 21.797 | 11 | −127952.07380 | 6.5218 8.2843 | −0.020 | 0.0185 |
| Our DFT code | r2scan+rvv10 | 500 | W6Sb6S24F6 | 21.797 | 11 | −127952.07504 | 6.5274 8.2886 | −0.044 | 0.0049 |
| Our DFT code | r2scan+rvv10 | 500 | W6Sb6S24F6 | 21.797 | 11 | −127952.07505 | 6.5272 8.2887 | −0.043 | 0.0017 |
| Our DFT code | r2scan+rvv10 | 500 | W6Sb6S24F6 | 21.783 | 11 | −127952.07594 | 6.5338 8.3047 | 0.000 | 0.0018 |
| Our DFT code | r2scan+rvv10 | 500 | W6Sb6S24F6 | 21.778 | 11 | −127952.07596 | 6.5372 8.3072 | 0.002 | 0.0024 |
| Our DFT code | r2scan+rvv10 | 500 | W6Sb6S24F6 | 21.718 | 11 | −127952.13705 | 6.5693 8.3342 | −0.001 | 0.0020 |
| Our DFT code | r2scan+rvv10 | 500 | W6Sb6S24F6 | 21.712 | 11 | −127952.13708 | 6.5731 8.3370 | −0.002 | 0.0011 |
| Our DFT code | r2scan+rvv10 | 500 | W6Sb6S24F6 | 21.768 | 11 | −127952.09695 | 6.5352 8.3006 | −0.006 | 0.0018 |
| Our DFT code | r2scan+rvv10 | 500 | W6Sb6S24F6 | 21.780 | 11 | −127952.09702 | 6.5262 8.2961 | 0.001 | 0.0008 |
| Our DFT code | r2scan+rvv10 | 500 | W6Sb6S24F6 | 21.760 | 11 | −127952.10959 | 6.5435 8.3080 | −0.000 | 0.0011 |
| Our DFT code | r2scan+rvv10 | 500 | W6Sb6S24F6 | 21.800 | 11 | −127952.08407 | 6.5113 8.2848 | 0.000 | 0.0021 |
